# Ordering by a cluster expansion and Monte Carlo: CoRe6Au

DFT here is VASP in r²SCAN+rVV10.

## The cells

The lattice of CoRe6Au (F1), in its primitive cell (Å, degrees and fractional coordinates), with the shared sites' fillings Co 0.5, Au 0.5
P6_3/mmc; a 5.474, b 5.474, c 4.392, α 90.0, β 90.0, γ 120.0
Re 0.326 0.163 0.750
Re 0.163 0.837 0.250
Re 0.163 0.326 0.250
Re 0.837 0.674 0.750
Re 0.837 0.163 0.750
Re 0.674 0.837 0.250
Co/Au 0.333 0.667 0.750
Co/Au 0.667 0.333 0.250

The last line of VASP's OSZICAR on the fine mesh, in eV for the primitive cell
F1-1, 16 atoms: 1 F= -.77201187E+03 E0= -.77199813E+03  d E =-.274807E-01  mag=    -0.0122
O2, 24 atoms: 1 F= -.11579380E+04 E0= -.11579176E+04  d E =-.406549E-01  mag=     0.0036
F1-5, 64 atoms: 1 F= -.30878246E+04 E0= -.30877747E+04  d E =-.996788E-01  mag=     0.0242
O4, 16 atoms: 1 F= -.77195484E+03 E0= -.77194189E+03  d E =-.259022E-01
F1-41, 64 atoms: 1 F= -.30877272E+04 E0= -.30876752E+04  d E =-.103924E+00  mag=     0.0244
O6, 24 atoms: 1 F= -.11578846E+04 E0= -.11578621E+04  d E =-.450139E-01  mag=     0.0048
O7, 24 atoms: 1 F= -.11578290E+04 E0= -.11578077E+04  d E =-.426167E-01  mag=     0.0038
F1-SQS, 64 atoms: 1 F= -.30874767E+04 E0= -.30874117E+04  d E =-.129886E+00  mag=     0.0640
O9, 16 atoms: 1 F= -.77176647E+03 E0= -.77175341E+03  d E =-.261106E-01
O10, 8 atoms: 1 F= -.38581498E+03 E0= -.38580833E+03  d E =-.133119E-01

Orderings in DFT, in meV per atom from the lowest. Those without an earlier name are named O with their rank
| Ordering | Atoms | Space group | Volume (Å³/atom) | Gap in r²SCAN+rVV10 (eV) | DFT | Predicted with it left out |
| --- | --- | --- | --- | --- | --- | --- |
| F1-1 | 16 | Pmmn | 14.18 | 0.000 | 0.00 | 0.60 |
| O2 | 24 | Amm2 | 14.17 | 0.000 | 3.32 | 6.66 |
| F1-5 | 64 | P-1 | 14.16 | 0.000 | 3.40 | 3.73 |
| O4 | 16 | C2/m | 14.16 | 0.000 | 3.51 | 2.10 |
| F1-41 | 64 | P1 | 14.18 | 0.000 | 4.96 | 5.26 |
| O6 | 24 | C2 | 14.17 | 0.000 | 5.63 | 4.37 |
| O7 | 24 | Cm | 14.16 | 0.000 | 7.89 | 8.33 |
| F1-SQS | 64 | C2 | 14.17 | 0.000 | 9.07 | 7.69 |
| O9 | 16 | P-3m1 | 14.16 | 0.000 | 15.29 | 14.69 |
| O10 | 8 | P-6m2 | 14.19 | 0.000 | 23.84 | 21.39 |

## The lowest new orderings as DFT relaxed them

O2: a 4.374, b 9.466, c 9.466, α 119.8, β 90.0, γ 90.0
Re 0.000 0.180 0.841
Re 0.500 0.495 0.659
Re 0.500 0.337 0.837
Re 0.000 0.003 0.496
Re 0.000 0.820 0.657
Re 0.500 0.170 0.499
Co 0.000 0.334 0.668
Au 0.500 0.002 0.670
Re 0.000 0.498 0.498
Re 0.500 0.837 0.337
Re 0.500 0.659 0.495
Re 0.000 0.340 0.171
Re 0.000 0.171 0.340
Re 0.500 0.499 0.170
Co 0.000 0.668 0.334
Co 0.500 0.333 0.333
Re 0.000 0.841 0.180
Re 0.500 0.180 0.008
Re 0.500 0.008 0.180
Re 0.000 0.657 0.820
Re 0.000 0.496 0.003
Re 0.500 0.821 0.821
Au 0.000 0.998 0.998
Au 0.500 0.670 0.002
Energy 3.32 meV per atom.

O4: a 5.464, b 7.015, c 6.989, α 77.6, β 113.0, γ 112.9
Re 0.837 0.956 0.719
Re 0.157 0.784 0.045
Re 0.672 0.784 0.045
Re 0.327 0.698 0.459
Re 0.830 0.698 0.459
Re 0.165 0.535 0.794
Au 0.334 0.960 0.708
Co 0.667 0.542 0.791
Re 0.835 0.465 0.206
Re 0.170 0.302 0.541
Re 0.673 0.302 0.541
Re 0.328 0.216 0.955
Re 0.843 0.216 0.955
Re 0.163 0.044 0.281
Co 0.333 0.458 0.209
Au 0.666 0.040 0.292
Energy 3.51 meV per atom.

O6: a 7.000, b 7.000, c 7.015, α 95.0, β 95.0, γ 84.9
Re 0.255 0.257 0.002
Re 0.924 0.254 0.178
Re 0.578 0.422 0.000
Re 0.423 0.912 0.825
Re 0.087 0.081 0.657
Re 0.746 0.076 0.822
Au 0.585 0.081 0.166
Co 0.418 0.249 0.666
Re 0.919 0.913 0.343
Re 0.584 0.912 0.505
Re 0.247 0.084 0.342
Re 0.088 0.577 0.175
Re 0.743 0.745 0.998
Re 0.420 0.739 0.170
Co 0.252 0.748 0.500
Au 0.084 0.916 0.000
Re 0.581 0.584 0.664
Re 0.261 0.580 0.830
Re 0.916 0.753 0.658
Re 0.753 0.247 0.500
Re 0.416 0.419 0.336
Re 0.088 0.416 0.495
Au 0.919 0.415 0.834
Co 0.751 0.582 0.334
Energy 5.63 meV per atom.

O7: a 5.464, b 7.002, c 10.331, α 71.1, β 105.3, γ 113.0
Re 0.637 0.308 0.476
Re 0.191 0.025 0.866
Re 0.531 0.361 0.700
Re 0.807 0.965 0.649
Re 0.147 0.308 0.476
Re 0.700 0.025 0.866
Au 0.303 0.966 0.640
Co 0.026 0.356 0.695
Re 0.300 0.972 0.131
Re 0.850 0.680 0.535
Re 0.196 0.037 0.355
Re 0.465 0.626 0.304
Re 0.804 0.972 0.131
Re 0.366 0.680 0.535
Au 0.971 0.637 0.306
Au 0.693 0.023 0.362
Re 0.966 0.630 0.810
Re 0.515 0.357 0.188
Re 0.857 0.692 0.023
Re 0.137 0.303 0.971
Re 0.475 0.630 0.810
Re 0.030 0.357 0.188
Co 0.637 0.302 0.973
Co 0.360 0.691 0.028
Energy 7.89 meV per atom.

O9: a 5.462, b 5.462, c 8.766, α 90.0, β 90.0, γ 120.0
Re 0.330 0.165 0.120
Re 0.165 0.835 0.880
Re 0.165 0.330 0.880
Re 0.835 0.670 0.120
Re 0.835 0.165 0.120
Re 0.670 0.835 0.880
Co 0.333 0.667 0.126
Co 0.667 0.333 0.874
Re 0.326 0.163 0.632
Re 0.163 0.837 0.368
Re 0.163 0.326 0.368
Re 0.837 0.674 0.632
Re 0.837 0.163 0.632
Re 0.674 0.837 0.368
Au 0.333 0.667 0.623
Au 0.667 0.333 0.377
Energy 15.29 meV per atom.

O10: a 4.377, b 5.472, c 5.472, α 120.0, β 90.0, γ 90.0
Re 0.000 0.494 0.987
Re 0.500 0.664 0.832
Re 0.500 0.168 0.832
Re 0.000 0.494 0.506
Re 0.000 0.013 0.506
Re 0.500 0.168 0.336
Co 0.000 0.000 0.000
Au 0.500 0.667 0.333
Energy 23.84 meV per atom.

## Every temperature

Canonical Monte Carlo (mchammer), cooling 16 boxes of 6×12×12 cells with 1728 shared sites, for about 102 kept sweeps at each temperature. Energies are from the lowest ordering in DFT, and ± is the standard error over the boxes. Vibrations are left out. The random limit has 8.11 meV per atom (± 0.63 over refits, in its height over the lowest ordering's fitted energy), and an entropy of 0.1733 k per atom, from which the rest is integrated. Its error grows on cooling, and can take it below zero
| T (K) | Energy (meV/atom) | Heat capacity (k per shared site) | Entropy (k/atom) | Free energy (meV/atom) |
| --- | --- | --- | --- | --- |
| 40000 | 8.03 ± 0.01 | 0.000 ± 0.000 | 0.1733 | −589.24 |
| 16000 | 7.94 ± 0.00 | 0.000 ± 0.000 | 0.1732 | −230.91 |
| 9000 | 7.81 ± 0.00 | 0.001 ± 0.000 | 0.1731 | −126.44 |
| 6000 | 7.70 ± 0.01 | 0.003 ± 0.000 | 0.1729 | −81.71 |
| 4000 | 7.52 ± 0.01 | 0.006 ± 0.000 | 0.1725 | −51.94 |
| 3000 | 7.35 ± 0.01 | 0.010 ± 0.000 | 0.1719 | −37.09 |
| 2400 | 7.18 ± 0.00 | 0.016 ± 0.001 | 0.1712 | −28.22 |
| 2000 | 7.04 ± 0.00 | 0.023 ± 0.001 | 0.1704 | −22.33 |
| 1700 | 6.87 ± 0.00 | 0.028 ± 0.001 | 0.1694 | −17.94 |
| 1450 | 6.71 ± 0.00 | 0.034 ± 0.001 | 0.1682 | −14.30 |
| 1200 | 6.49 ± 0.00 | 0.048 ± 0.002 | 0.1662 | −10.70 |
| 1050 | 6.32 ± 0.00 | 0.059 ± 0.003 | 0.1644 | −8.56 |
| 900 | 6.09 ± 0.00 | 0.076 ± 0.003 | 0.1618 | −6.45 |
| 780 | 5.88 ± 0.00 | 0.093 ± 0.002 | 0.1588 | −4.79 |
| 680 | 5.66 ± 0.00 | 0.114 ± 0.005 | 0.1552 | −3.44 |
| 600 | 5.43 ± 0.00 | 0.139 ± 0.004 | 0.1511 | −2.38 |
| 520 | 5.16 ± 0.00 | 0.192 ± 0.006 | 0.1454 | −1.36 |
| 507 | 5.10 ± 0.00 | 0.201 ± 0.006 | 0.1441 | −1.20 |
| 487 | 5.00 ± 0.00 | 0.263 ± 0.012 | 0.1417 | −0.95 |
| 467 | 4.87 ± 0.01 | 0.343 ± 0.026 | 0.1387 | −0.71 |
| 450 | 4.63 ± 0.03 | 0.986 ± 0.181 | 0.1327 | −0.51 |
| 426 | 2.91 ± 0.03 | 1.887 ± 0.138 | 0.0869 | −0.28 |
| 406 | 2.17 ± 0.01 | 1.351 ± 0.082 | 0.0663 | −0.15 |
| 390 | 1.77 ± 0.01 | 1.070 ± 0.059 | 0.0546 | −0.07 |
| 365 | 1.30 ± 0.01 | 0.685 ± 0.060 | 0.0401 | 0.04 |
| 340 | 0.94 ± 0.01 | 0.533 ± 0.051 | 0.0283 | 0.11 |
| 325 | 0.79 ± 0.01 | 0.360 ± 0.029 | 0.0230 | 0.14 |
| 300 | 0.60 ± 0.01 | 0.202 ± 0.019 | 0.0158 | 0.19 |
| 260 | 0.43 ± 0.01 | 0.071 ± 0.010 | 0.0088 | 0.23 |
| 225 | 0.35 ± 0.01 | 0.022 ± 0.004 | 0.0052 | 0.25 |
| 195 | 0.31 ± 0.01 | 0.020 ± 0.006 | 0.0028 | 0.26 |
| 170 | 0.29 ± 0.00 | 0.011 ± 0.004 | 0.0018 | 0.27 |
| 145 | 0.29 ± 0.00 | 0.004 ± 0.002 | 0.0012 | 0.27 |
| 125 | 0.28 ± 0.00 | 0.009 ± 0.004 | 0.0008 | 0.27 |
| 105 | 0.27 ± 0.00 | 0.017 ± 0.012 | −0.0003 | 0.27 |
| 90 | 0.27 ± 0.00 | 0.001 ± 0.001 | −0.0006 | 0.27 |
| 75 | 0.27 ± 0.00 | 0.000 ± 0.000 | −0.0008 | 0.27 |
| 62 | 0.26 ± 0.00 | 0.010 ± 0.010 | −0.0012 | 0.27 |
| 50 | 0.26 ± 0.00 | 0.000 ± 0.000 | −0.0015 | 0.27 |
| 40 | 0.26 ± 0.00 | 0.000 ± 0.000 | −0.0015 | 0.27 |

Order of Co/Au in those boxes. α is the Warren–Cowley parameter of a shell, with its number of neighbours: negative where unlike neighbours are commoner than by chance. The strongest wave's share of the occupations' variance, and the correlation beyond a quarter of the box along each axis (a root mean square), are near 0 without long-range order
| T (K) | α at 3.85 Å (6) | α at 4.39 Å (2) | α at 5.47 Å (6) | α at 6.69 Å (6) | α at 7.02 Å (12) | Strongest wave | Far along a | Far along b | Far along c |
| --- | --- | --- | --- | --- | --- | --- | --- | --- | --- |
| 40000 | 0.001 | −0.007 | −0.004 | −0.001 | −0.001 | 0.010 | 0.03 | 0.03 | 0.02 |
| 16000 | 0.001 | −0.006 | −0.012 | −0.005 | −0.003 | 0.011 | 0.03 | 0.02 | 0.03 |
| 9000 | 0.002 | −0.012 | −0.021 | −0.006 | −0.002 | 0.010 | 0.03 | 0.02 | 0.02 |
| 6000 | 0.004 | −0.014 | −0.028 | −0.009 | −0.004 | 0.011 | 0.03 | 0.02 | 0.03 |
| 4000 | 0.007 | −0.021 | −0.042 | −0.013 | −0.003 | 0.011 | 0.03 | 0.02 | 0.03 |
| 3000 | 0.010 | −0.028 | −0.052 | −0.017 | −0.004 | 0.011 | 0.02 | 0.03 | 0.03 |
| 2400 | 0.010 | −0.035 | −0.063 | −0.021 | −0.003 | 0.011 | 0.03 | 0.03 | 0.03 |
| 2000 | 0.015 | −0.040 | −0.072 | −0.028 | −0.003 | 0.011 | 0.03 | 0.03 | 0.03 |
| 1700 | 0.018 | −0.046 | −0.085 | −0.033 | −0.002 | 0.012 | 0.03 | 0.03 | 0.03 |
| 1450 | 0.021 | −0.052 | −0.095 | −0.039 | −0.002 | 0.012 | 0.03 | 0.03 | 0.03 |
| 1200 | 0.024 | −0.059 | −0.111 | −0.046 | −0.001 | 0.012 | 0.03 | 0.03 | 0.03 |
| 1050 | 0.027 | −0.059 | −0.122 | −0.054 | −0.001 | 0.013 | 0.03 | 0.03 | 0.03 |
| 900 | 0.034 | −0.062 | −0.137 | −0.065 | 0.001 | 0.014 | 0.03 | 0.03 | 0.03 |
| 780 | 0.037 | −0.068 | −0.151 | −0.075 | 0.003 | 0.015 | 0.04 | 0.03 | 0.03 |
| 680 | 0.043 | −0.066 | −0.166 | −0.090 | 0.003 | 0.015 | 0.04 | 0.03 | 0.03 |
| 600 | 0.048 | −0.066 | −0.179 | −0.104 | 0.003 | 0.017 | 0.04 | 0.03 | 0.03 |
| 520 | 0.057 | −0.050 | −0.194 | −0.130 | −0.001 | 0.021 | 0.06 | 0.03 | 0.03 |
| 507 | 0.060 | −0.045 | −0.197 | −0.137 | −0.002 | 0.022 | 0.06 | 0.04 | 0.03 |
| 487 | 0.064 | −0.033 | −0.201 | −0.149 | −0.006 | 0.027 | 0.07 | 0.04 | 0.04 |
| 467 | 0.071 | −0.012 | −0.206 | −0.169 | −0.012 | 0.035 | 0.09 | 0.05 | 0.05 |
| 450 | 0.084 | 0.042 | −0.212 | −0.214 | −0.029 | 0.077 | 0.13 | 0.09 | 0.08 |
| 426 | 0.193 | 0.501 | −0.247 | −0.564 | −0.175 | 0.522 | 0.54 | 0.52 | 0.52 |
| 406 | 0.236 | 0.665 | −0.268 | −0.698 | −0.227 | 0.678 | 0.69 | 0.68 | 0.68 |
| 390 | 0.258 | 0.747 | −0.280 | −0.767 | −0.252 | 0.755 | 0.76 | 0.75 | 0.75 |
| 365 | 0.283 | 0.835 | −0.295 | −0.845 | −0.280 | 0.839 | 0.84 | 0.84 | 0.84 |
| 340 | 0.301 | 0.897 | −0.308 | −0.901 | −0.300 | 0.898 | 0.90 | 0.90 | 0.90 |
| 325 | 0.308 | 0.922 | −0.313 | −0.924 | −0.308 | 0.923 | 0.92 | 0.92 | 0.92 |
| 300 | 0.318 | 0.952 | −0.320 | −0.953 | −0.318 | 0.953 | 0.95 | 0.95 | 0.95 |
| 260 | 0.326 | 0.977 | −0.327 | −0.977 | −0.326 | 0.977 | 0.98 | 0.98 | 0.98 |
| 225 | 0.329 | 0.987 | −0.330 | −0.988 | −0.329 | 0.988 | 0.99 | 0.99 | 0.99 |
| 195 | 0.331 | 0.993 | −0.331 | −0.993 | −0.331 | 0.993 | 0.99 | 0.99 | 0.99 |
| 170 | 0.332 | 0.995 | −0.332 | −0.995 | −0.332 | 0.995 | 1.00 | 1.00 | 1.00 |
| 145 | 0.332 | 0.996 | −0.332 | −0.996 | −0.332 | 0.996 | 1.00 | 1.00 | 1.00 |
| 125 | 0.332 | 0.997 | −0.333 | −0.997 | −0.332 | 0.997 | 1.00 | 1.00 | 1.00 |
| 105 | 0.333 | 0.999 | −0.333 | −0.999 | −0.333 | 0.999 | 1.00 | 1.00 | 1.00 |
| 90 | 0.333 | 0.999 | −0.333 | −0.999 | −0.333 | 0.999 | 1.00 | 1.00 | 1.00 |
| 75 | 0.333 | 0.999 | −0.333 | −0.999 | −0.333 | 0.999 | 1.00 | 1.00 | 1.00 |
| 62 | 0.333 | 1.000 | −0.333 | −1.000 | −0.333 | 1.000 | 1.00 | 1.00 | 1.00 |
| 50 | 0.333 | 1.000 | −0.333 | −1.000 | −0.333 | 1.000 | 1.00 | 1.00 | 1.00 |
| 40 | 0.333 | 1.000 | −0.333 | −1.000 | −0.333 | 1.000 | 1.00 | 1.00 | 1.00 |

The three sizes side by side, as 4×4×6 / 6×6×12 / 6×12×12 cells, with about 2667 / 332 / 102 kept sweeps at each temperature. A larger box whose energy stays above a smaller one's may have fallen out of equilibrium, and its entropy is then too high
| T (K) | Energy (meV/atom) | Heat capacity (k per shared site) | Strongest wave of Co/Au |
| --- | --- | --- | --- |
| 40000 | 7.95 / 8.02 / 8.03 | 0.00 / 0.00 / 0.00 | 0.07 / 0.02 / 0.01 |
| 16000 | 7.86 / 7.93 / 7.94 | 0.00 / 0.00 / 0.00 | 0.07 / 0.02 / 0.01 |
| 9000 | 7.75 / 7.81 / 7.81 | 0.00 / 0.00 / 0.00 | 0.07 / 0.02 / 0.01 |
| 6000 | 7.63 / 7.70 / 7.70 | 0.00 / 0.00 / 0.00 | 0.07 / 0.02 / 0.01 |
| 4000 | 7.45 / 7.52 / 7.52 | 0.01 / 0.01 / 0.01 | 0.07 / 0.02 / 0.01 |
| 3000 | 7.29 / 7.34 / 7.35 | 0.01 / 0.01 / 0.01 | 0.07 / 0.02 / 0.01 |
| 2400 | 7.13 / 7.18 / 7.18 | 0.01 / 0.01 / 0.02 | 0.07 / 0.02 / 0.01 |
| 2000 | 6.97 / 7.03 / 7.04 | 0.02 / 0.02 / 0.02 | 0.07 / 0.02 / 0.01 |
| 1700 | 6.82 / 6.88 / 6.87 | 0.03 / 0.03 / 0.03 | 0.07 / 0.02 / 0.01 |
| 1450 | 6.65 / 6.71 / 6.71 | 0.04 / 0.03 / 0.03 | 0.07 / 0.02 / 0.01 |
| 1200 | 6.43 / 6.48 / 6.49 | 0.05 / 0.05 / 0.05 | 0.08 / 0.02 / 0.01 |
| 1050 | 6.25 / 6.30 / 6.32 | 0.06 / 0.06 / 0.06 | 0.08 / 0.02 / 0.01 |
| 900 | 6.02 / 6.09 / 6.09 | 0.08 / 0.07 / 0.08 | 0.08 / 0.02 / 0.01 |
| 780 | 5.79 / 5.87 / 5.88 | 0.10 / 0.09 / 0.09 | 0.08 / 0.02 / 0.01 |
| 680 | 5.55 / 5.65 / 5.66 | 0.13 / 0.11 / 0.11 | 0.09 / 0.03 / 0.02 |
| 600 | 5.29 / 5.42 / 5.43 | 0.18 / 0.15 / 0.14 | 0.10 / 0.03 / 0.02 |
| 520 | 4.88 / 5.12 / 5.16 | 0.33 / 0.22 / 0.19 | 0.13 / 0.04 / 0.02 |
| 507 | 4.77 / 5.06 / 5.10 | 0.38 / 0.24 / 0.20 | 0.14 / 0.04 / 0.02 |
| 487 | 4.62 / 4.95 / 5.00 | 0.49 / 0.30 / 0.26 | 0.16 / 0.05 / 0.03 |
| 467 | 4.30 / 4.76 / 4.87 | 0.81 / 0.51 / 0.34 | 0.21 / 0.07 / 0.04 |
| 450 | 3.97 / 4.47 / 4.63 | 1.21 / 1.39 / 0.99 | 0.27 / 0.12 / 0.08 |
| 426 | 3.05 / 2.95 / 2.91 | 1.89 / 2.24 / 1.89 | 0.48 / 0.51 / 0.52 |
| 406 | 2.40 / 2.20 / 2.17 | 1.79 / 1.41 / 1.35 | 0.62 / 0.67 / 0.68 |
| 390 | 1.79 / 1.78 / 1.77 | 1.19 / 1.14 / 1.07 | 0.74 / 0.75 / 0.75 |
| 365 | 1.25 / 1.28 / 1.30 | 0.73 / 0.72 / 0.69 | 0.84 / 0.84 / 0.84 |
| 340 | 0.87 / 0.94 / 0.94 | 0.55 / 0.52 / 0.53 | 0.91 / 0.90 / 0.90 |
| 325 | 0.73 / 0.78 / 0.79 | 0.40 / 0.38 / 0.36 | 0.93 / 0.92 / 0.92 |
| 300 | 0.50 / 0.59 / 0.60 | 0.30 / 0.26 / 0.20 | 0.97 / 0.95 / 0.95 |
| 260 | 0.31 / 0.39 / 0.43 | 0.09 / 0.16 / 0.07 | 0.99 / 0.98 / 0.98 |
| 225 | 0.27 / 0.32 / 0.35 | 0.02 / 0.05 / 0.02 | 1.00 / 0.99 / 0.99 |
| 195 | 0.26 / 0.27 / 0.31 | 0.00 / 0.02 / 0.02 | 1.00 / 1.00 / 0.99 |
| 170 | 0.26 / 0.27 / 0.29 | 0.00 / 0.00 / 0.01 | 1.00 / 1.00 / 1.00 |
| 145 | 0.26 / 0.27 / 0.29 | 0.00 / 0.01 / 0.00 | 1.00 / 1.00 / 1.00 |
| 125 | 0.26 / 0.26 / 0.28 | 0.00 / 0.00 / 0.01 | 1.00 / 1.00 / 1.00 |
| 105 | 0.26 / 0.26 / 0.27 | 0.00 / 0.00 / 0.02 | 1.00 / 1.00 / 1.00 |
| 90 | 0.26 / 0.26 / 0.27 | 0.00 / 0.00 / 0.00 | 1.00 / 1.00 / 1.00 |
| 75 | 0.26 / 0.26 / 0.27 | 0.00 / 0.00 / 0.00 | 1.00 / 1.00 / 1.00 |
| 62 | 0.26 / 0.26 / 0.26 | 0.00 / 0.00 / 0.01 | 1.00 / 1.00 / 1.00 |
| 50 | 0.26 / 0.26 / 0.26 | 0.00 / 0.00 / 0.00 | 1.00 / 1.00 / 1.00 |
| 40 | 0.26 / 0.26 / 0.26 | 0.00 / 0.00 / 0.00 | 1.00 / 1.00 / 1.00 |
